# A search under pressure: Li20Zr2Ti

DFT here is VASP in r²SCAN+rVV10.

S1 at 5 GPa, as DFT relaxed it:
I4/mmm; a 2.927, b 2.927, c 91.067, α 90.0, β 90.0, γ 90.0
Li 4e 0.000 0.000 0.549
Li 4e 0.500 0.500 0.739
Li 4e 0.500 0.500 0.697
Li 4e 0.500 0.500 0.569
Li 4e 0.000 0.000 0.718
Li 4e 0.500 0.500 0.824
Li 4e 0.000 0.000 0.634
Li 4e 0.000 0.000 0.887
Li 4e 0.500 0.500 0.655
Li 4e 0.000 0.000 0.591
Zr 4e 0.500 0.500 0.523
Ti 2b 0.500 0.500 0.000
Li has 12 neighbours at 2.79–3.13 Å; Zr has 8 neighbours at 2.93–2.94 Å; Ti has 12 neighbours at 2.93–2.94 Å.

VASP's OSZICAR for S1 at 5 GPa, and the stress from its OUTCAR, to which the script adds a correction for the finite basis (the Pulay stress):
DAV:  11    -0.342527398923E+03   -0.11737E+03   -0.10309E+03  8044   0.302E+01    0.801E+01
DAV:  12    -0.358676335358E+03   -0.16149E+02   -0.52437E+02  9220   0.111E+02    0.723E+01
DAV:  13    -0.368170797425E+03   -0.94945E+01   -0.28181E+01  8224   0.235E+01    0.773E+01
DAV:  14    -0.342451558301E+03    0.25719E+02   -0.38142E+00  9392   0.816E+00    0.756E+01
DAV:  15    -0.353291579375E+03   -0.10840E+02   -0.33995E-01  8200   0.416E+00    0.762E+01
DAV:  16    -0.363247725915E+03   -0.99561E+01   -0.36556E-01  8856   0.285E+00    0.769E+01
DAV:  17    -0.331421614017E+03    0.31826E+02   -0.40749E+00  8680   0.196E+01    0.709E+01
DAV:  18    -0.179849972726E+03    0.15157E+03   -0.17366E+02  8584   0.122E+02    0.318E+01
DAV:  19    -0.164095182512E+03    0.15755E+02   -0.78068E+01  8928   0.226E+01    0.284E+01
DAV:  20    -0.180004773385E+03   -0.15910E+02   -0.88595E+01  8720   0.269E+01    0.291E+01
DAV:  21    -0.170909932855E+03    0.90948E+01   -0.10579E+01  8520   0.965E+00    0.260E+01
DAV:  22    -0.177210311965E+03   -0.63004E+01   -0.15678E+01  7488   0.460E+00    0.266E+01
DAV:  23    -0.175235330801E+03    0.19750E+01   -0.99484E-01  7620   0.278E+00    0.262E+01
DAV:  24    -0.170319987057E+03    0.49153E+01   -0.12418E+00  8112   0.319E+00    0.238E+01
DAV:  25    -0.150115720299E+03    0.20204E+02   -0.45121E+01  8904   0.955E+00    0.163E+01
DAV:  26    -0.150257171074E+03   -0.14145E+00   -0.55842E+00  8088   0.680E+00    0.160E+01
DAV:  27    -0.150835911859E+03   -0.57874E+00   -0.88148E-01  9296   0.357E+00    0.159E+01
DAV:  28    -0.150909158611E+03   -0.73247E-01   -0.22571E-01  7552   0.124E+00    0.163E+01
DAV:  29    -0.150229812748E+03    0.67935E+00   -0.24326E-01  9120   0.195E+00    0.158E+01
DAV:  30    -0.146384594573E+03    0.38452E+01   -0.30728E+00  8704   0.992E+00    0.116E+01
DAV:  31    -0.145865912910E+03    0.51868E+00   -0.69727E-01  9000   0.325E+00    0.104E+01
DAV:  32    -0.145609911560E+03    0.25600E+00   -0.11247E-01  8516   0.112E+00    0.997E+00
DAV:  33    -0.144433319861E+03    0.11766E+01   -0.27365E+00  8416   0.696E+00    0.687E+00
DAV:  34    -0.144649335181E+03   -0.21602E+00   -0.14266E+00  9248   0.442E+00    0.570E+00
DAV:  35    -0.144565443850E+03    0.83891E-01   -0.12614E-01  7588   0.127E+00    0.563E+00
DAV:  36    -0.144439742754E+03    0.12570E+00   -0.78122E-02  8536   0.117E+00    0.560E+00
DAV:  37    -0.144100435291E+03    0.33931E+00   -0.27570E-01  8600   0.170E+00    0.487E+00
DAV:  38    -0.144418869251E+03   -0.31843E+00   -0.92471E-01  8816   0.350E+00    0.521E+00
DAV:  39    -0.143971932630E+03    0.44694E+00   -0.29033E-01  8664   0.158E+00    0.418E+00
DAV:  40    -0.143715057772E+03    0.25687E+00   -0.26637E-01  8264   0.816E-01    0.356E+00
DAV:  41    -0.143554596938E+03    0.16046E+00   -0.10968E-01  8200   0.763E-01    0.309E+00
DAV:  42    -0.143414210945E+03    0.14039E+00   -0.17440E-01  8816   0.150E+00    0.289E+00
DAV:  43    -0.143253176501E+03    0.16103E+00   -0.20341E-01  7816   0.120E+00    0.209E+00
DAV:  44    -0.143239048960E+03    0.14128E-01   -0.62378E-02  8464   0.111E+00    0.175E+00
DAV:  45    -0.143189452426E+03    0.49597E-01   -0.25871E-01  7944   0.890E-01    0.169E+00
DAV:  46    -0.143185234520E+03    0.42179E-02   -0.71568E-03  7428   0.420E-01    0.159E+00
DAV:  47    -0.143222868451E+03   -0.37634E-01   -0.19838E-02  8728   0.795E-01    0.207E+00
DAV:  48    -0.143210235679E+03    0.12633E-01   -0.32419E-03  7496   0.201E-01    0.197E+00
DAV:  49    -0.143181365395E+03    0.28870E-01   -0.19162E-02  8752   0.732E-01    0.150E+00
DAV:  50    -0.143162639267E+03    0.18726E-01   -0.36950E-02  8792   0.929E-01    0.101E+00
DAV:  51    -0.143154656797E+03    0.79825E-02   -0.28943E-02  8832   0.623E-01    0.638E-01
DAV:  52    -0.143164042653E+03   -0.93859E-02   -0.25768E-02  8992   0.774E-01    0.698E-01
DAV:  53    -0.143164454263E+03   -0.41161E-03   -0.43382E-03  8880   0.286E-01    0.763E-01
DAV:  54    -0.143157000558E+03    0.74537E-02   -0.29653E-03  8880   0.212E-01    0.595E-01
DAV:  55    -0.143152748302E+03    0.42523E-02   -0.41072E-03  9040   0.207E-01    0.405E-01
DAV:  56    -0.143152428801E+03    0.31950E-03   -0.14432E-03  8316   0.109E-01    0.347E-01
DAV:  57    -0.143149972769E+03    0.24560E-02   -0.97366E-03  8752   0.386E-01    0.253E-01
DAV:  58    -0.143149941379E+03    0.31390E-04   -0.25910E-03  8792   0.311E-01    0.153E-01
DAV:  59    -0.143150677573E+03   -0.73619E-03   -0.28024E-03  8424   0.368E-01    0.259E-01
DAV:  60    -0.143150904245E+03   -0.22667E-03   -0.41744E-04  9188   0.137E-01    0.303E-01
DAV:  61    -0.143149341294E+03    0.15630E-02   -0.13336E-03  8456   0.275E-01    0.112E-01
DAV:  62    -0.143149553431E+03   -0.21214E-03   -0.21918E-03  8656   0.316E-01    0.119E-01
DAV:  63    -0.143149408244E+03    0.14519E-03   -0.31175E-04  8436   0.124E-01    0.576E-02
DAV:  64    -0.143149417500E+03   -0.92564E-05   -0.35199E-05  6428   0.282E-02    0.681E-02
DAV:  65    -0.143149383972E+03    0.33529E-04   -0.49255E-05  7896   0.496E-02    0.451E-02
DAV:  66    -0.143149392407E+03   -0.84347E-05   -0.37414E-06  3628   0.121E-02    0.455E-02
DAV:  67    -0.143149371465E+03    0.20941E-04   -0.37807E-05  7780   0.387E-02    0.225E-02
DAV:  68    -0.143149364000E+03    0.74652E-05   -0.84337E-06  5196   0.222E-02    0.138E-02
DAV:  69    -0.143149363699E+03    0.30078E-06   -0.48825E-06  3992   0.112E-02
   1 F= -.14314936E+03 E0= -.14311608E+03  d E =-.665752E-01
  in kB      48.55331    48.55331    44.87206     0.00000     0.00000    -0.00000
  external pressure =       47.33 kB  Pullay stress =        0.00 kB

S2 at 5 GPa, as DFT relaxed it:
C2/m; a 11.258, b 3.034, c 45.122, α 90.0, β 93.4, γ 90.0
Li 4i 0.952 0.500 0.596
Li 4i 0.796 0.500 0.221
Li 4i 0.505 0.500 0.758
Li 4i 0.542 0.000 0.653
Li 4i 0.832 0.000 0.632
Li 4i 0.790 0.000 0.843
Li 4i 0.685 0.000 0.264
Li 4i 0.878 0.000 0.906
Li 4i 0.618 0.000 0.717
Li 4i 0.574 0.500 0.306
Li 4i 0.603 0.000 0.199
Li 4i 0.654 0.000 0.989
Li 4i 0.819 0.000 0.115
Li 4i 0.767 0.500 0.947
Li 4i 0.541 0.500 0.031
Li 4i 0.652 0.500 0.607
Li 4i 0.731 0.500 0.675
Li 4i 0.987 0.500 0.863
Li 4i 0.905 0.000 0.179
Li 4i 0.571 0.000 0.927
Zr 4i 0.533 0.500 0.543
Zr 4i 0.731 0.500 0.445
Ti 4i 0.859 0.500 0.505
Li has 11 or 12 neighbours at 2.64–3.49 Å; Zr has 12 neighbours at 2.95–3.14 Å; Ti has 12 neighbours at 2.90–3.22 Å.

VASP's OSZICAR for S2 at 5 GPa, and the stress from its OUTCAR, to which the script adds a correction for the finite basis (the Pulay stress):
       N       E                     dE             d eps       ncg     rms          rms(c)
DAV:   1    -0.853509110114E+03   -0.85351E+03   -0.18885E+03 17368   0.116E+02    0.968E+01
DAV:   2    -0.591404047661E+03    0.26211E+03   -0.20712E+03 17184   0.275E+02    0.700E+01
DAV:   3    -0.314097106735E+03    0.27731E+03   -0.24915E+02 16128   0.458E+01    0.326E+01
DAV:   4    -0.299788023059E+03    0.14309E+02   -0.33282E+02 16592   0.634E+01    0.338E+01
DAV:   5    -0.296353635849E+03    0.34344E+01   -0.13032E+02 16824   0.510E+01    0.195E+01
DAV:   6    -0.296317920653E+03    0.35715E-01   -0.35624E+01 16968   0.136E+01    0.182E+01
DAV:   7    -0.295772719168E+03    0.54520E+00   -0.31148E+00 17736   0.537E+00    0.167E+01
DAV:   8    -0.291379122927E+03    0.43936E+01   -0.17378E+01 15648   0.222E+01    0.179E+01
DAV:   9    -0.288332726385E+03    0.30464E+01   -0.14457E+01 16496   0.928E+00    0.126E+01
DAV:  10    -0.288284829482E+03    0.47897E-01   -0.58345E+00 16349   0.114E+01    0.744E+00
DAV:  11    -0.287487424361E+03    0.79741E+00   -0.23047E+00 16800   0.711E+00    0.906E+00
DAV:  12    -0.286095675841E+03    0.13917E+01   -0.19407E+00 16464   0.379E+00    0.442E+00
DAV:  13    -0.285850830917E+03    0.24484E+00   -0.91196E-01 17472   0.328E+00    0.192E+00
DAV:  14    -0.285919432071E+03   -0.68601E-01   -0.11779E-01 16352   0.176E+00    0.262E+00
DAV:  15    -0.285878044685E+03    0.41387E-01   -0.13124E-01 15968   0.148E+00    0.263E+00
DAV:  16    -0.285778766313E+03    0.99278E-01   -0.22867E-01 16032   0.208E+00    0.352E-01
DAV:  17    -0.285784235163E+03   -0.54689E-02   -0.31702E-02 16200   0.609E-01    0.261E-01
DAV:  18    -0.285783815563E+03    0.41960E-03   -0.23617E-03 17840   0.230E-01    0.218E-01
DAV:  19    -0.285783779229E+03    0.36335E-04   -0.12538E-03 15416   0.162E-01    0.154E-01
DAV:  20    -0.285783458028E+03    0.32120E-03   -0.14422E-03 15240   0.179E-01    0.400E-02
DAV:  21    -0.285783427076E+03    0.30952E-04   -0.41517E-04 13440   0.766E-02    0.185E-02
DAV:  22    -0.285783424700E+03    0.23755E-05   -0.90066E-05 12912   0.384E-02
   1 F= -.28578342E+03 E0= -.28571991E+03  d E =-.127036E+00
  in kB      45.71589    46.70010    48.97359     0.00000     0.00000    -0.01487
  external pressure =       47.13 kB  Pullay stress =        0.00 kB

S7 at 5 GPa, as DFT relaxed it:
Cm; a 4.124, b 4.124, c 91.785, α 90.0, β 90.0, γ 90.0
Li 2a 0.535 0.000 0.322
Li 2a 0.020 0.000 0.072
Li 2a 0.535 0.000 0.923
Li 2a 0.532 0.000 0.406
Li 2a 0.023 0.000 0.598
Li 2a 0.024 0.000 0.513
Li 2a 0.528 0.000 0.492
Li 2a 0.042 0.000 0.029
Li 2a 0.531 0.000 0.966
Li 2a 0.514 0.000 0.710
Li 2a 0.543 0.000 0.364
Li 2a 0.539 0.000 0.880
Li 2a 0.529 0.000 0.449
Li 2a 0.020 0.000 0.555
Li 2a 0.533 0.000 0.838
Li 2a 0.529 0.000 0.237
Li 2a 0.516 0.000 0.795
Li 2a 0.511 0.000 0.753
Li 2a 0.530 0.000 0.280
Li 2a 0.037 0.000 0.987
Li 2a 0.027 0.000 0.301
Li 2a 0.520 0.000 0.092
Li 2a 0.039 0.000 0.902
Li 2a 0.039 0.000 0.385
Li 2a 0.522 0.000 0.618
Li 2a 0.524 0.000 0.534
Li 2a 0.031 0.000 0.470
Li 2a 0.532 0.000 0.051
Li 2a 0.031 0.000 0.944
Li 2a 0.017 0.000 0.690
Li 2a 0.041 0.000 0.343
Li 2a 0.034 0.000 0.859
Li 2a 0.028 0.000 0.428
Li 2a 0.522 0.000 0.577
Li 2a 0.026 0.000 0.816
Li 2a 0.022 0.000 0.217
Li 2a 0.012 0.000 0.774
Li 2a 0.010 0.000 0.731
Li 2a 0.031 0.000 0.258
Li 2a 0.542 0.000 0.008
Zr 2a 0.019 0.000 0.645
Zr 2a 0.020 0.000 0.118
Zr 2a 0.521 0.000 0.191
Zr 2a 0.521 0.000 0.144
Ti 2a 0.519 0.000 0.667
Ti 2a 0.021 0.000 0.168
Li has 12 neighbours at 2.75–3.19 Å; Zr has 8 or 12 neighbours at 2.88–3.15 Å; Ti has 8 or 12 neighbours at 2.88–3.04 Å.

VASP's OSZICAR for S7 at 5 GPa, and the stress from its OUTCAR, to which the script adds a correction for the finite basis (the Pulay stress):
       N       E                     dE             d eps       ncg     rms          rms(c)
DAV:   1    -0.284833750368E+04   -0.28483E+04   -0.10080E+04 18110   0.222E+02    0.132E+02
DAV:   2    -0.888396193750E+03    0.19599E+04   -0.27080E+03 17994   0.248E+02    0.806E+01
DAV:   3    -0.452126018509E+03    0.43627E+03   -0.16943E+03 16785   0.202E+02    0.410E+01
DAV:   4    -0.520159872808E+03   -0.68034E+02   -0.13027E+03 17984   0.696E+01    0.704E+01
DAV:   5    -0.458820659016E+03    0.61339E+02   -0.13207E+03 18384   0.101E+02    0.327E+01
DAV:   6    -0.372971940490E+03    0.85849E+02   -0.16162E+02 17176   0.305E+01    0.298E+01
DAV:   7    -0.322902970633E+03    0.50069E+02   -0.91615E+01 17504   0.197E+01    0.306E+01
DAV:   8    -0.317209332223E+03    0.56936E+01   -0.61203E+01 15976   0.173E+01    0.200E+01
DAV:   9    -0.287517098975E+03    0.29692E+02   -0.57848E+01 18056   0.120E+01    0.215E+01
DAV:  10    -0.286997161730E+03    0.51994E+00   -0.30764E+01 17232   0.146E+01    0.191E+01
DAV:  11    -0.288947824341E+03   -0.19507E+01   -0.84878E+00 17664   0.689E+00    0.157E+01
DAV:  12    -0.288705844337E+03    0.24198E+00   -0.71095E-01 16986   0.197E+00    0.159E+01
DAV:  13    -0.289126222480E+03   -0.42038E+00   -0.22344E+00 15784   0.443E+00    0.173E+01
DAV:  14    -0.307267608653E+03   -0.18141E+02   -0.66341E+01 15136   0.227E+01    0.246E+01
DAV:  15    -0.292105449002E+03    0.15162E+02   -0.26903E+01 17584   0.128E+01    0.171E+01
DAV:  16    -0.295224823682E+03   -0.31194E+01   -0.11493E+01 17712   0.920E+00    0.145E+01
DAV:  17    -0.288022763756E+03    0.72021E+01   -0.95275E+00 16521   0.644E+00    0.815E+00
DAV:  18    -0.287146215965E+03    0.87655E+00   -0.18157E+00 17360   0.334E+00    0.548E+00
DAV:  19    -0.286479577131E+03    0.66664E+00   -0.10532E+00 17328   0.328E+00    0.379E+00
DAV:  20    -0.286201972387E+03    0.27760E+00   -0.49187E-01 17144   0.152E+00    0.269E+00
DAV:  21    -0.286165097045E+03    0.36875E-01   -0.12289E-01 17680   0.124E+00    0.228E+00
DAV:  22    -0.286085951668E+03    0.79145E-01   -0.16098E-01 17200   0.831E-01    0.163E+00
DAV:  23    -0.286039689325E+03    0.46262E-01   -0.15460E-01 17005   0.779E-01    0.785E-01
DAV:  24    -0.286031931256E+03    0.77581E-02   -0.23828E-02 15976   0.368E-01    0.558E-01
DAV:  25    -0.286033688954E+03   -0.17577E-02   -0.83361E-02 15360   0.522E-01    0.562E-01
DAV:  26    -0.286051023885E+03   -0.17335E-01   -0.28674E-01 15328   0.635E-01    0.754E-01
DAV:  27    -0.286031214642E+03    0.19809E-01   -0.21507E-02 15397   0.349E-01    0.421E-01
DAV:  28    -0.286022458241E+03    0.87564E-02   -0.18096E-02 18248   0.251E-01    0.180E-01
DAV:  29    -0.286022128861E+03    0.32938E-03   -0.14159E-03 15704   0.119E-01    0.157E-01
DAV:  30    -0.286021846164E+03    0.28270E-03   -0.63261E-04 14984   0.719E-02    0.117E-01
DAV:  31    -0.286021576697E+03    0.26947E-03   -0.57456E-04 14848   0.982E-02    0.649E-02
DAV:  32    -0.286021466792E+03    0.10991E-03   -0.20274E-03 15400   0.943E-02    0.337E-02
DAV:  33    -0.286021465146E+03    0.16456E-05   -0.55887E-05 13552   0.368E-02
   1 F= -.28602147E+03 E0= -.28595640E+03  d E =-.130136E+00
  in kB      47.31936    47.37771    45.91213     0.00000     0.00000     0.06189
  external pressure =       46.87 kB  Pullay stress =        0.00 kB

Ti at 5 GPa, as DFT relaxed it:
P63/mmc; a 2.894, b 2.894, c 4.550, α 90.0, β 90.0, γ 120.0
Ti 2d 0.333 0.667 0.750
Ti has 12 neighbours at 2.82–2.89 Å.

VASP's OSZICAR for Ti at 5 GPa, and the stress from its OUTCAR, to which the script adds a correction for the finite basis (the Pulay stress):
       N       E                     dE             d eps       ncg     rms          rms(c)
DAV:   1    -0.297488322227E+02   -0.29749E+02   -0.34485E-01  8024   0.526E+00    0.356E-01
DAV:   2    -0.297507868690E+02   -0.19546E-02   -0.10037E-02  9360   0.130E+00    0.189E-01
DAV:   3    -0.297514778440E+02   -0.69097E-03   -0.44017E-04  8328   0.226E-01    0.963E-02
DAV:   4    -0.297517104201E+02   -0.23258E-03   -0.18535E-04  8080   0.953E-02    0.608E-03
DAV:   5    -0.297517161883E+02   -0.57682E-05   -0.37835E-06  7496   0.221E-02    0.192E-03
DAV:   6    -0.297517180405E+02   -0.18521E-05   -0.18693E-07  4648   0.868E-03    0.485E-04
DAV:   7    -0.297517183849E+02   -0.34441E-06   -0.11474E-07  3976   0.642E-03
   1 F= -.29751718E+02 E0= -.29747368E+02  d E =-.870171E-02
  in kB      30.64999    30.64999    36.88472    -0.00000     0.00000     0.00000
  external pressure =       32.73 kB  Pullay stress =        0.00 kB

Zr at 5 GPa, as DFT relaxed it:
P6/mmm; a 4.944, b 4.944, c 3.108, α 90.0, β 90.0, γ 120.0
Zr 1b 0.000 0.000 0.500
Zr 2c 0.333 0.667 0.000
Zr has 11 or 14 neighbours at 2.85–3.25 Å.

VASP's OSZICAR for Zr at 5 GPa, and the stress from its OUTCAR, to which the script adds a correction for the finite basis (the Pulay stress):
       N       E                     dE             d eps       ncg     rms          rms(c)
DAV:   1    -0.731038761121E+02   -0.73104E+02   -0.31277E+00  4512   0.120E+01    0.185E+00
DAV:   2    -0.730386941466E+02    0.65182E-01   -0.70086E-01  6232   0.518E+00    0.117E+00
DAV:   3    -0.729945687329E+02    0.44125E-01   -0.17333E-01  5704   0.218E+00    0.516E-01
DAV:   4    -0.729940456911E+02    0.52304E-03   -0.42296E-02  4600   0.145E+00    0.121E-01
DAV:   5    -0.729935235877E+02    0.52210E-03   -0.29122E-03  5296   0.365E-01    0.410E-02
DAV:   6    -0.729934662460E+02    0.57342E-04   -0.23388E-04  5240   0.122E-01    0.183E-02
DAV:   7    -0.729933887090E+02    0.77537E-04   -0.29660E-05  4904   0.384E-02    0.367E-03
DAV:   8    -0.729933985538E+02   -0.98448E-05   -0.24579E-06  4720   0.111E-02    0.996E-04
DAV:   9    -0.729934057469E+02   -0.71931E-05   -0.45385E-07  3296   0.551E-03    0.421E-04
DAV:  10    -0.729934084104E+02   -0.26635E-05   -0.67290E-08  3264   0.334E-03    0.246E-04
DAV:  11    -0.729934095341E+02   -0.11237E-05   -0.23381E-08  3248   0.154E-03    0.130E-04
DAV:  12    -0.729934097573E+02   -0.22319E-06   -0.84883E-09  3232   0.108E-03
   1 F= -.72993410E+02 E0= -.72986543E+02  d E =-.137331E-01
  in kB      43.04627    43.04627    35.74281    -0.00000     0.00000     0.00000
  external pressure =       40.61 kB  Pullay stress =        0.00 kB

Li at 5 GPa, as DFT relaxed it:
P63/mmc; a 2.805, b 2.805, c 9.596, α 90.0, β 90.0, γ 120.0
Li 2a 0.000 0.000 0.500
Li 2d 0.333 0.667 0.750
Li has 12 neighbours at 2.81–2.89 Å.

VASP's OSZICAR for Li at 5 GPa, and the stress from its OUTCAR, to which the script adds a correction for the finite basis (the Pulay stress):
       N       E                     dE             d eps       ncg     rms          rms(c)
DAV:   1    -0.160125938886E+02   -0.16013E+02   -0.43588E-01  2972   0.510E+00    0.216E+00
DAV:   2    -0.160150618903E+02   -0.24680E-02   -0.10643E-02  3796   0.832E-01    0.107E+00
DAV:   3    -0.160165798894E+02   -0.15180E-02   -0.76392E-04  3964   0.382E-01    0.263E-01
DAV:   4    -0.160170972514E+02   -0.51736E-03   -0.21171E-05  4524   0.619E-02    0.467E-02
DAV:   5    -0.160171749746E+02   -0.77723E-04   -0.33481E-06  3008   0.326E-02    0.107E-02
DAV:   6    -0.160172060611E+02   -0.31087E-04   -0.16469E-07  1968   0.620E-03    0.325E-03
DAV:   7    -0.160171982393E+02    0.78218E-05   -0.41143E-08  1760   0.313E-03    0.166E-03
DAV:   8    -0.160171952395E+02    0.29998E-05   -0.31347E-09  1684   0.606E-04    0.331E-04
DAV:   9    -0.160171956132E+02   -0.37371E-06   -0.46441E-10  1664   0.192E-04
   1 F= -.16017196E+02 E0= -.16012998E+02  d E =-.839553E-02
  in kB      54.51018    54.51018    36.36960     0.00000     0.00000     0.00000
  external pressure =       48.46 kB  Pullay stress =        0.00 kB
